# Excerpts of the DFT runs: Na13Li5Cu4Ag2Cl24

Calculated with VASP (r²SCAN+rVV10).

The nominal charges in Na13Li5Cu4Ag2Cl24 are Na +1, Li +1, Cu +1, Ag +1 and Cl -1.

VASP, the last line of OSZICAR for every state that had DFT:
polymorph F1, state F1-1, 48 atoms: 1 F= -.36347113E+03 E0= -.36347113E+03  d E =-.366308E-69
    E0 / atoms = -363.47113 / 48 = -7.57232 eV
polymorph F3, state F2-1, 48 atoms: 1 F= -.36335598E+03 E0= -.36335598E+03  d E =-.261336E-13
    E0 / atoms = -363.35598 / 48 = -7.56992 eV
polymorph F3, state F3-1, 48 atoms: 1 F= -.36331166E+03 E0= -.36331166E+03  d E =-.134297E-74
    E0 / atoms = -363.31166 / 48 = -7.56899 eV
polymorph F1, state F1-172, 48 atoms: 1 F= -.36330253E+03 E0= -.36330253E+03  d E =-.212634E-12
    E0 / atoms = -363.30253 / 48 = -7.56880 eV
polymorph F3, state F3-3, 48 atoms: 1 F= -.36330080E+03 E0= -.36330080E+03  d E =-.241974E-72
    E0 / atoms = -363.30080 / 48 = -7.56877 eV
polymorph F1, state F1-357, 48 atoms: 1 F= -.36320529E+03 E0= -.36320529E+03  d E =-.229708E-20
    E0 / atoms = -363.20529 / 48 = -7.56678 eV
polymorph F3, state F3-298, 48 atoms: 1 F= -.36303656E+03 E0= -.36303656E+03  d E =-.999506E-36
    E0 / atoms = -363.03656 / 48 = -7.56326 eV
polymorph S4220, state S4220, 48 atoms: 1 F= -.36296640E+03 E0= -.36296640E+03  d E =-.992374E-32
    E0 / atoms = -362.96640 / 48 = -7.56180 eV
polymorph S2805, state S2805, 48 atoms: 1 F= -.36294976E+03 E0= -.36294976E+03  d E =-.513404E-51
    E0 / atoms = -362.94976 / 48 = -7.56145 eV
polymorph F3, state F3-453, 48 atoms: 1 F= -.36294365E+03 E0= -.36294365E+03  d E =-.103276E-39
    E0 / atoms = -362.94365 / 48 = -7.56133 eV
polymorph F3, state F3-636, 48 atoms: 1 F= -.36290645E+03 E0= -.36290645E+03  d E =-.563438E-38
    E0 / atoms = -362.90645 / 48 = -7.56055 eV
polymorph F1, state F1-2679, 48 atoms: 1 F= -.36289678E+03 E0= -.36289678E+03  d E =-.167103E-13
    E0 / atoms = -362.89678 / 48 = -7.56035 eV
polymorph F3, state F2-664, 48 atoms: 1 F= -.36288812E+03 E0= -.36288812E+03  d E =-.788290E-14
    E0 / atoms = -362.88812 / 48 = -7.56017 eV
polymorph F1, state F1-SQS, 48 atoms: 1 F= -.36286649E+03 E0= -.36286649E+03  d E =-.210687E-23
    E0 / atoms = -362.86649 / 48 = -7.55972 eV
polymorph F3, state F3-1060, 48 atoms: 1 F= -.36284285E+03 E0= -.36284285E+03  d E =-.131486E-27
    E0 / atoms = -362.84285 / 48 = -7.55923 eV
polymorph F3, state F3-828, 48 atoms: 1 F= -.36283510E+03 E0= -.36283510E+03  d E =-.635563E-26
    E0 / atoms = -362.83510 / 48 = -7.55906 eV
polymorph F3, state F3-1383, 48 atoms: 1 F= -.36277138E+03 E0= -.36277138E+03  d E =-.129932E-42
    E0 / atoms = -362.77138 / 48 = -7.55774 eV
polymorph F3, state F3-1891, 48 atoms: 1 F= -.36273507E+03 E0= -.36273507E+03  d E =-.634288E-25
    E0 / atoms = -362.73507 / 48 = -7.55698 eV
The same for the competing phases that are in no reaction up to 1200 K:
AgCl (a lone molecule), 2 atoms: 1 F= -.23321401E+02 E0= -.23321401E+02  d E =-.340385E-16
    E0 / atoms = -23.32140 / 2 = -11.66070 eV
ClLi (a lone molecule), 2 atoms: 1 F= -.11703143E+02 E0= -.11703143E+02  d E =-.400570E-47
    E0 / atoms = -11.70314 / 2 = -5.85157 eV
ClNa (a lone molecule), 2 atoms: 1 F= -.10822096E+02 E0= -.10822096E+02  d E =-.325160E-12
    E0 / atoms = -10.82210 / 2 = -5.41105 eV
ClCu (a lone molecule), 2 atoms: 1 F= -.14754156E+02 E0= -.14754156E+02  d E =-.369087E-16
    E0 / atoms = -14.75416 / 2 = -7.37708 eV

VASP's OSZICAR for state F3-3:
       N       E                     dE             d eps       ncg     rms          rms(c)
DAV:   1    -0.363520753295E+03   -0.36352E+03   -0.88383E+00  9936   0.106E+01    0.668E+00
DAV:   2    -0.363362872158E+03    0.15788E+00   -0.30953E+00 11400   0.108E+01    0.424E+00
DAV:   3    -0.363311816195E+03    0.51056E-01   -0.58640E-01 13116   0.399E+00    0.235E+00
DAV:   4    -0.363306233789E+03    0.55824E-02   -0.77518E-02 12972   0.155E+00    0.102E+00
DAV:   5    -0.363303262018E+03    0.29718E-02   -0.40468E-02 12420   0.114E+00    0.325E-01
DAV:   6    -0.363302076891E+03    0.11851E-02   -0.70675E-03 12732   0.407E-01    0.207E-01
DAV:   7    -0.363301386508E+03    0.69038E-03   -0.20641E-03 11112   0.136E-01    0.104E-01
DAV:   8    -0.363300977790E+03    0.40872E-03   -0.39749E-04 12192   0.111E-01    0.424E-02
DAV:   9    -0.363300877132E+03    0.10066E-03   -0.75651E-05  9468   0.596E-02    0.325E-02
DAV:  10    -0.363300816341E+03    0.60792E-04   -0.39929E-05  9564   0.382E-02    0.113E-02
DAV:  11    -0.363300794517E+03    0.21824E-04   -0.59699E-05 10680   0.261E-02    0.864E-03
DAV:  12    -0.363300799969E+03   -0.54525E-05   -0.21548E-05  5640   0.146E-02
   1 F= -.36330080E+03 E0= -.36330080E+03  d E =-.202284E-28

VASP's OUTCAR for state F3-3, positions and forces, with the atoms in the order Li Li Li Li Li Na Na Na Na Na Na Na Na Na Na Na Na Na Cl Cl Cl Cl Cl Cl Cl Cl Cl Cl Cl Cl Cl Cl Cl Cl Cl Cl Cl Cl Cl Cl Cl Cl Cu Cu Cu Cu Ag Ag:
 POSITION                                       TOTAL-FORCE (eV/Angst)
 -----------------------------------------------------------------------------------
      1.48746      4.65091      9.42768        -0.006804      0.000082     -0.002431
      7.77480      2.31748      9.16042         0.006318     -0.016844      0.000497
      7.75716      5.77306      7.84520        -0.006467      0.006268      0.003620
      1.41443      8.55866      4.34087         0.008387      0.004774      0.003560
      4.54936      7.19535      6.50418         0.009613     -0.002292     -0.010214
      7.74205      6.58551      4.18318         0.000573      0.001736      0.001275
      7.77509      3.67083      1.61560        -0.000473      0.001165      0.005011
      1.47924      1.58686      7.18888         0.000394     -0.001994     -0.000835
      7.74247      9.47080      6.64617        -0.001991      0.014145      0.000333
      4.64908      8.12361      2.43012        -0.000206     -0.000135     -0.001277
      4.63742      6.52328     10.07171         0.000022      0.002292      0.001153
      4.64401      3.65458      7.54612         0.000143     -0.000879      0.006974
      4.64459      0.79004      5.00114         0.003605     -0.000772     -0.002622
      4.51880      4.57989      3.81271        -0.001181      0.000123     -0.004207
      1.43883      5.14606      5.84183         0.000846      0.000975     -0.002480
      1.39952      2.16152      3.29416        -0.000347     -0.000927      0.000486
      7.77552      7.32626      0.38656         0.000257     -0.001913      0.002348
      1.47130      8.13839      8.31647        -0.000690     -0.000656      0.001580
      5.97322      9.41954      0.21870        -0.001995     -0.002516     -0.001657
      6.30910      4.40103      9.53255        -0.000680     -0.000669      0.000831
      6.23173      7.89603      8.27181        -0.001998      0.003765      0.002328
      6.53251      1.77291      6.81182        -0.003767     -0.003077      0.002715
      6.11825      5.33929      5.94163        -0.000208      0.001053      0.001035
      6.47927      9.04779      4.23216        -0.000121     -0.001413      0.000101
      5.98266      2.30125      3.18116        -0.008829      0.005732     -0.002836
      6.17553      5.87981      2.05476         0.000330     -0.000281     -0.000083
      3.18963      6.88398      4.49098         0.000406     -0.000911     -0.003145
      2.98318     10.15668      2.96676         0.001656      0.001405     -0.000261
      2.69568      3.96652      1.71888        -0.002126      0.001410      0.000137
      3.04757      7.30452      0.37509         0.002548      0.003127     -0.002115
      2.83372      2.61325      9.37902         0.000797     -0.002682      0.000370
      3.03743      5.91192      7.98428         0.000436     -0.000523      0.000115
      3.39244      9.62373      6.99075         0.001125      0.001402      0.001470
      3.02487      2.97830      5.43561        -0.000126     -0.001286     -0.001155
      9.32911      3.79267      7.77043         0.000485     -0.002462     -0.000793
      9.33641      7.29466      6.26137        -0.002029      0.000299     -0.000388
      0.16619     10.62079      5.00164        -0.002829     -0.001129     -0.004968
      9.02787      4.09262      4.04622         0.000592      0.001732     -0.001996
      0.21621      7.53458      2.47769         0.001210     -0.002131     -0.003099
      8.91982      1.18184      1.46912         0.002629      0.000388     -0.001027
      9.32428      6.53724      9.92250         0.000290      0.000679      0.002780
      9.27408     10.31941      8.78654        -0.001444      0.000050      0.000152
      7.70010      2.85352      5.29196         0.001639      0.003646      0.002710
      7.78054      0.76977      3.52889         0.006347     -0.007386      0.002634
      1.47430      5.86258      1.63958        -0.001839     -0.001815      0.000982
      4.66796      9.84118      8.83189        -0.001609     -0.001108      0.000604
      4.61648      1.41980      1.16333        -0.001655     -0.000990     -0.000791
      1.42269      9.52043      0.82289        -0.001235      0.000541      0.002578
 -----------------------------------------------------------------------------------
    total drift:                                0.000573     -0.022945      0.013649
